# More states and competing phases in DFT: Dy3Au4F13

DFT here is VASP in r²SCAN+rVV10.

S11, as DFT relaxed it:
P1; a 4.269, b 6.748, c 18.817, α 90.7, β 95.1, γ 90.2
Dy 0.851 0.961 0.782
Dy 0.807 0.450 0.211
Dy 0.535 0.967 0.951
Dy 0.074 0.473 0.035
Dy 0.945 0.975 0.123
Dy 0.350 0.463 0.862
Au 0.523 0.890 0.294
Au 0.801 0.457 0.675
Au 0.263 0.426 0.385
Au 0.795 0.953 0.516
Au 0.287 0.205 0.503
Au 0.285 0.711 0.489
Au 0.312 0.941 0.609
Au 0.773 0.457 0.475
F 0.876 0.158 0.023
F 0.544 0.148 0.851
F 0.026 0.658 0.796
F 0.645 0.776 0.204
F 0.093 0.662 0.142
F 0.881 0.783 0.022
F 0.356 0.280 0.965
F 0.359 0.655 0.965
F 0.865 0.465 0.917
F 0.421 0.961 0.074
F 0.025 0.264 0.796
F 0.117 0.290 0.138
F 0.646 0.153 0.189
F 0.418 0.004 0.383
F 0.795 0.166 0.671
F 0.787 0.749 0.671
F 0.320 0.487 0.260
F 0.546 0.778 0.851
F 0.848 0.324 0.319
F 0.117 0.462 0.608
F 0.594 0.475 0.090
F 0.030 0.965 0.902
F 0.477 0.456 0.741
F 0.152 0.007 0.244
F 0.876 0.751 0.341
F 0.336 0.958 0.728
Dy has 8 or 9 F at 2.14–2.52 Å; Au has 2 to 4 F at 1.91–3.29 Å.

The relaxation of S11 on the coarser k-mesh, printed by the script:
step   energy/eV  volume/Å³  force/(eV/Å)  pressure/GPa  cycles
   1  -777.75663     561.76        2.1717        -0.588      12
   2  -777.86544    550.595        2.1669         0.797      16
   3  -778.30158    548.361        0.9097         0.363      13
   4  -778.40081    547.975        0.5686         0.227      12
   5  -778.47591    546.632        0.6767        -0.021      12
   6  -778.52593    545.089        0.7381         -0.12      13
   7  -778.58787    543.881        0.5126         -0.37      13
   8  -778.61428    542.105        0.6458        -0.382      13
   9  -778.66899    540.769        0.4214        -0.272      11
  10  -778.69838    541.289        0.1161        -0.099      12
  11  -778.70622    540.264        0.0901        -0.072      11
  12  -778.70586    539.926        0.1228         0.045      13
  13  -778.70858     539.75        0.0725         0.033      12
  14   -778.7088     539.91        0.0676         0.047      13
  15  -778.70949     540.05        0.0108         0.017      15
  16  -778.69989     540.05          0.09         0.013       8
  17  -778.70545    539.942        0.0274        -0.038      11

VASP's OSZICAR for S11, on the final 6×4×2 k-mesh:
       N       E                     dE             d eps       ncg     rms          rms(c)
DAV:   1    -0.778735249019E+03   -0.77874E+03   -0.92651E+00 23056   0.184E+01    0.121E+01
DAV:   2    -0.778708386113E+03    0.26863E-01   -0.93426E-01 23304   0.673E+00    0.714E+00
DAV:   3    -0.778707154329E+03    0.12318E-02   -0.19212E-01 25664   0.297E+00    0.319E+00
DAV:   4    -0.778706892512E+03    0.26182E-03   -0.21129E-02 24952   0.129E+00    0.100E+00
DAV:   5    -0.778705481706E+03    0.14108E-02   -0.10024E-02 24048   0.731E-01    0.293E-01
DAV:   6    -0.778705439120E+03    0.42587E-04   -0.13088E-03 24600   0.242E-01    0.158E-01
DAV:   7    -0.778705440016E+03   -0.89618E-06   -0.55532E-05 13640   0.763E-02
   1 F= -.77870544E+03 E0= -.77870544E+03  d E =-.565469E-17

S12, as DFT relaxed it:
P21/m; a 4.250, b 6.707, c 18.831, α 90.0, β 90.4, γ 90.0
Dy 2e 0.054 0.250 0.287
Dy 2e 0.424 0.250 0.457
Dy 2e 0.787 0.250 0.630
Au 2e 0.944 0.250 0.821
Au 2e 0.479 0.750 0.887
Au 2e 0.000 0.250 0.022
Au 2b 0.500 0.000 0.000
F 4f 0.601 0.934 0.646
F 4f 0.909 0.942 0.300
F 4f 0.750 0.436 0.527
F 2e 0.731 0.750 0.422
F 2e 0.597 0.250 0.755
F 2e 0.291 0.250 0.889
F 2e 0.548 0.250 0.230
F 4f 0.064 0.457 0.174
F 2e 0.085 0.750 0.595
Dy has 9 F at 2.17–2.54 Å; Au has 2 to 4 F at 1.94–3.19 Å.

The relaxation of S12 on the coarser k-mesh, printed by the script:
step   energy/eV  volume/Å³  force/(eV/Å)  pressure/GPa  cycles
   1  -777.72542     545.38         2.124        -0.508      25
   2  -778.31819    538.657        0.6082        -0.089      15
   3   -778.3678    536.792        0.1117         0.104      13
   4  -778.37061     536.72        0.0312          0.02      13
   5  -778.35036     536.72        0.1069         0.056      10
   6  -778.36104    536.798        0.0176        -0.075      11

VASP's OSZICAR for S12, on the final 6×4×2 k-mesh:
       N       E                     dE             d eps       ncg     rms          rms(c)
DAV:   1    -0.778381934006E+03   -0.77838E+03   -0.91663E+00 19496   0.185E+01    0.124E+01
DAV:   2    -0.778366825612E+03    0.15108E-01   -0.10687E+00 20216   0.757E+00    0.735E+00
DAV:   3    -0.778361955931E+03    0.48697E-02   -0.17379E-01 22128   0.288E+00    0.362E+00
DAV:   4    -0.778362054073E+03   -0.98142E-04   -0.20088E-02 20792   0.153E+00    0.886E-01
DAV:   5    -0.778361128006E+03    0.92607E-03   -0.13424E-02 21256   0.888E-01    0.288E-01
DAV:   6    -0.778361155894E+03   -0.27888E-04   -0.11204E-03 20736   0.194E-01    0.277E-01
DAV:   7    -0.778361100080E+03    0.55814E-04   -0.20655E-04 19584   0.104E-01    0.162E-01
DAV:   8    -0.778361055786E+03    0.44294E-04   -0.33379E-05 11432   0.905E-02    0.612E-02
DAV:   9    -0.778361041562E+03    0.14224E-04   -0.10424E-04 14384   0.712E-02    0.437E-02
DAV:  10    -0.778361041828E+03   -0.26592E-06   -0.38720E-05 10144   0.420E-02
   1 F= -.77836104E+03 E0= -.77836104E+03  d E =-.281513E-06

S14, as DFT relaxed it:
P1; a 4.335, b 6.676, c 19.246, α 86.1, β 89.6, γ 89.7
Dy 0.903 0.062 0.796
Dy 0.403 0.489 0.202
Dy 0.515 0.028 0.961
Dy 0.012 0.514 0.039
Dy 0.848 0.998 0.131
Dy 0.370 0.547 0.872
Au 0.971 0.150 0.318
Au 0.899 0.583 0.690
Au 0.481 0.641 0.411
Au 0.946 0.110 0.539
Au 0.444 0.352 0.513
Au 0.448 0.883 0.513
Au 0.428 0.101 0.628
Au 0.943 0.623 0.503
F 0.066 0.308 0.137
F 0.572 0.235 0.862
F 0.077 0.756 0.807
F 0.580 0.785 0.202
F 0.828 0.829 0.030
F 0.821 0.204 0.029
F 0.325 0.338 0.971
F 0.329 0.715 0.972
F 0.858 0.537 0.924
F 0.353 0.003 0.079
F 0.077 0.362 0.807
F 0.565 0.184 0.201
F 0.894 0.295 0.400
F 0.069 0.987 0.241
F 0.890 0.290 0.686
F 0.890 0.878 0.686
F 0.419 0.503 0.317
F 0.571 0.863 0.861
F 0.938 0.406 0.260
F 0.240 0.597 0.624
F 0.530 0.509 0.088
F 0.034 0.038 0.911
F 0.551 0.570 0.753
F 0.057 0.679 0.142
F 0.001 0.906 0.377
F 0.411 0.072 0.741
Dy has 7 or 9 F at 2.12–2.52 Å; Au has 1 to 4 F at 1.92–3.28 Å.

The relaxation of S14 on the coarser k-mesh, printed by the script:
step   energy/eV  volume/Å³  force/(eV/Å)  pressure/GPa  cycles
   1  -777.73633    568.026         2.218        -0.682       8
   2  -777.81392    556.737        2.2166         0.872      16
   3  -778.26225     556.67        0.5201         0.131      14
   4  -778.29203    557.478        0.2001        -0.035      12
   5  -778.30094    557.261        0.0844         -0.06      11
   6   -778.3026    557.232        0.0724        -0.089      13
   7  -778.30383    557.004        0.0222         0.041      12
   8  -778.28862    557.004        0.1081        -0.021      10
   9  -778.29863    556.461        0.0582        -0.067      11
  10  -778.30161    555.709        0.0276         0.097      13

VASP's OSZICAR for S14, on the final 5×4×2 k-mesh:
       N       E                     dE             d eps       ncg     rms          rms(c)
DAV:   1    -0.778332465789E+03   -0.77833E+03   -0.93343E+00 18208   0.185E+01    0.124E+01
DAV:   2    -0.778306520232E+03    0.25946E-01   -0.10051E+00 19056   0.730E+00    0.723E+00
DAV:   3    -0.778302484507E+03    0.40357E-02   -0.16988E-01 20368   0.303E+00    0.347E+00
DAV:   4    -0.778302828307E+03   -0.34380E-03   -0.22054E-02 19600   0.145E+00    0.898E-01
DAV:   5    -0.778301688633E+03    0.11397E-02   -0.12470E-02 18960   0.857E-01    0.267E-01
DAV:   6    -0.778301631314E+03    0.57319E-04   -0.16874E-03 19408   0.256E-01    0.197E-01
DAV:   7    -0.778301623451E+03    0.78633E-05   -0.67181E-05 11408   0.980E-02
   1 F= -.77830162E+03 E0= -.77830162E+03  d E =-.316720E-19

S15, as DFT relaxed it:
Pm; a 4.273, b 6.695, c 18.788, α 90.0, β 94.2, γ 90.0
Dy 1b 0.816 0.500 0.786
Dy 1a 0.725 0.000 0.210
Dy 1b 0.489 0.500 0.956
Dy 1a 0.024 0.000 0.039
Dy 1b 0.876 0.500 0.129
Dy 1a 0.309 0.000 0.865
Au 1b 0.769 0.500 0.320
Au 1a 0.776 0.000 0.678
Au 1a 0.254 0.000 0.385
Au 1b 0.779 0.500 0.520
Au 2c 0.271 0.750 0.499
Au 1b 0.288 0.500 0.612
Au 1a 0.764 0.000 0.476
F 2c 0.052 0.818 0.144
F 2c 0.504 0.685 0.853
F 2c 0.990 0.196 0.797
F 2c 0.583 0.309 0.197
F 2c 0.825 0.312 0.027
F 2c 0.309 0.813 0.968
F 1a 0.821 0.000 0.919
F 1b 0.360 0.500 0.075
F 1b 0.095 0.500 0.253
F 1b 0.444 0.500 0.387
F 2c 0.765 0.706 0.673
F 1a 0.241 0.000 0.267
F 2c 0.777 0.794 0.324
F 1a 0.099 0.000 0.611
F 1a 0.541 0.000 0.091
F 1b 0.987 0.500 0.905
F 1a 0.445 0.000 0.742
F 1b 0.305 0.500 0.729
Dy has 9 F at 2.17–2.55 Å; Au has 1 to 4 F at 1.93–3.18 Å.

The relaxation of S15 on the coarser k-mesh, printed by the script:
step   energy/eV  volume/Å³  force/(eV/Å)  pressure/GPa  cycles
   1  -777.45703    541.209        2.6947        -1.092      74
   2  -778.39073    539.026        1.7183        -0.491      12
   3  -778.33268    530.478        1.7537         1.931      17
   4  -778.65897    534.912        0.4306        -0.005      14
   5  -778.69605    534.838        0.3515         0.043      12
   6  -778.71873    535.198        0.0664         0.055      13
   7  -778.71967    535.398        0.0716        -0.025      13
   8  -778.72097    535.376        0.0401        -0.016      13
   9  -778.72117    535.221        0.0407         0.027      14
  10  -778.72302    535.026        0.1121         0.129      11
  11  -778.72906    535.074        0.1259         0.181      12
  12   -778.7543    535.229        0.2495         0.121      12
  13  -778.72504    535.418        0.7298         0.164      12
  14  -778.76079    536.075        0.2368         -0.12      12
  15  -778.76487    536.459        0.2765        -0.188      11
  16  -778.76654    536.145        0.2599         -0.09      14
  17  -778.76936    536.373         0.254         0.092      12
  18  -778.76957    538.266        0.2405        -0.461      11
  19  -778.77363    537.126        0.1515        -0.194      13
  20  -778.77585    536.425        0.1502        -0.051      14
  21  -778.77821    535.534        0.1353         0.108      13
  22  -778.78109    535.183        0.0863         0.185      12
  23  -778.78332    535.224        0.0263         0.215      12
  24  -778.78377    535.834        0.0159         0.222      14
  25  -778.77847    539.091        0.1006        -0.543      13
  26   -778.7841    536.677        0.0217        -0.082      13
  27  -778.76796    536.677        0.1083        -0.046      10
  28  -778.77679    536.083        0.0271         -0.07      11

VASP's OSZICAR for S15, on the final 6×4×2 k-mesh:
       N       E                     dE             d eps       ncg     rms          rms(c)
DAV:   1    -0.778790090124E+03   -0.77879E+03   -0.91113E+00 19520   0.186E+01    0.125E+01
DAV:   2    -0.778782443170E+03    0.76470E-02   -0.11006E+00 20912   0.752E+00    0.730E+00
DAV:   3    -0.778777486477E+03    0.49567E-02   -0.17351E-01 22072   0.296E+00    0.360E+00
DAV:   4    -0.778777899559E+03   -0.41308E-03   -0.21410E-02 21528   0.156E+00    0.897E-01
DAV:   5    -0.778776860474E+03    0.10391E-02   -0.14508E-02 20760   0.909E-01    0.288E-01
DAV:   6    -0.778776890109E+03   -0.29635E-04   -0.12727E-03 20952   0.216E-01    0.277E-01
DAV:   7    -0.778776841565E+03    0.48544E-04   -0.20635E-04 19272   0.106E-01    0.159E-01
DAV:   8    -0.778776800131E+03    0.41434E-04   -0.21175E-05  9968   0.951E-02    0.569E-02
DAV:   9    -0.778776787903E+03    0.12228E-04   -0.10180E-04 14624   0.711E-02    0.371E-02
DAV:  10    -0.778776787213E+03    0.69010E-06   -0.38426E-05  9792   0.435E-02
   1 F= -.77877679E+03 E0= -.77877679E+03  d E =-.762548E-08

S16, as DFT relaxed it:
Pm; a 4.253, b 6.710, c 18.873, α 90.0, β 94.5, γ 90.0
Dy 1b 0.164 0.500 0.797
Dy 1a 0.903 0.000 0.217
Dy 1b 0.630 0.500 0.964
Dy 1a 0.478 0.000 0.047
Dy 1b 0.336 0.500 0.137
Dy 1a 0.766 0.000 0.873
Au 1b 0.936 0.500 0.325
Au 1a 0.986 0.000 0.681
Au 1a 0.473 0.000 0.390
Au 1b 0.021 0.500 0.528
Au 2c 0.515 0.249 0.504
Au 1b 0.550 0.500 0.617
Au 1a 0.002 0.000 0.479
F 2c 0.548 0.186 0.149
F 2c 0.789 0.184 0.977
F 2c 0.061 0.810 0.809
F 2c 0.069 0.696 0.205
F 1b 0.826 0.500 0.084
F 2c 0.317 0.316 0.033
F 1b 0.108 0.500 0.914
F 1a 0.281 0.000 0.927
F 1b 0.562 0.500 0.260
F 1b 0.306 0.500 0.392
F 2c 0.012 0.292 0.678
F 1a 0.427 0.000 0.273
F 2c 0.571 0.319 0.859
F 2c 0.929 0.207 0.330
F 1a 0.310 0.000 0.614
F 1a 0.005 0.000 0.099
F 1a 0.624 0.000 0.740
F 1b 0.578 0.500 0.734
Dy has 6 or 9 F at 2.14–2.54 Å; Au has 1 to 4 F at 1.93–3.16 Å.

The relaxation of S16 on the coarser k-mesh, printed by the script:
step   energy/eV  volume/Å³  force/(eV/Å)  pressure/GPa  cycles
   1  -777.68335    544.709        2.1667        -0.592      73
   2  -778.29811    538.295        0.5591        -0.043      13
   3  -778.34201    536.926        0.1011         0.036      13
   4  -778.34445    536.764        0.1136         0.051      12
   5  -778.34645    536.918        0.0287         0.022      12

VASP's OSZICAR for S16, on the final 6×4×2 k-mesh:
       N       E                     dE             d eps       ncg     rms          rms(c)
DAV:   1    -0.778335250555E+03   -0.77834E+03   -0.91592E+00 19912   0.199E+01    0.118E+01
DAV:   2    -0.778300600397E+03    0.34650E-01   -0.13627E+00 17952   0.118E+01    0.823E+00
DAV:   3    -0.778304079063E+03   -0.34787E-02   -0.22142E-01 21512   0.311E+00    0.580E+00
DAV:   4    -0.778301936490E+03    0.21426E-02   -0.30506E-02 21096   0.352E+00    0.157E+00
DAV:   5    -0.778301651701E+03    0.28479E-03   -0.26731E-02 20352   0.162E+00    0.311E-01
DAV:   6    -0.778301558249E+03    0.93452E-04   -0.42422E-03 21304   0.498E-01    0.256E-01
DAV:   7    -0.778301506377E+03    0.51872E-04   -0.37901E-04 20912   0.138E-01    0.190E-01
DAV:   8    -0.778301459453E+03    0.46924E-04   -0.11198E-04 16832   0.112E-01    0.700E-02
DAV:   9    -0.778301443814E+03    0.15639E-04   -0.48072E-05 10544   0.813E-02    0.302E-02
DAV:  10    -0.778301444202E+03   -0.38792E-06   -0.69930E-05 12848   0.581E-02
   1 F= -.77830144E+03 E0= -.77830120E+03  d E =-.488564E-03

S17, as DFT relaxed it:
P1; a 4.285, b 6.740, c 18.817, α 90.6, β 95.0, γ 90.4
Dy 0.012 0.005 0.792
Dy 0.693 0.496 0.216
Dy 0.458 0.009 0.961
Dy 0.993 0.515 0.043
Dy 0.168 0.017 0.133
Dy 0.573 0.507 0.871
Au 0.692 0.967 0.309
Au 0.979 0.501 0.685
Au 0.308 0.498 0.394
Au 0.877 0.992 0.529
Au 0.367 0.747 0.508
Au 0.367 0.228 0.500
Au 0.423 0.003 0.619
Au 0.867 0.488 0.486
F 0.977 0.324 0.141
F 0.370 0.822 0.861
F 0.847 0.308 0.806
F 0.194 0.489 0.262
F 0.175 0.198 0.033
F 0.165 0.827 0.033
F 0.644 0.697 0.974
F 0.650 0.322 0.975
F 0.102 0.510 0.926
F 0.656 0.004 0.085
F 0.846 0.703 0.806
F 0.989 0.707 0.151
F 0.029 0.049 0.252
F 0.364 0.883 0.365
F 0.983 0.792 0.681
F 0.989 0.209 0.681
F 0.496 0.524 0.097
F 0.369 0.193 0.861
F 0.511 0.818 0.223
F 0.614 0.494 0.617
F 0.723 0.543 0.332
F 0.924 0.008 0.912
F 0.352 0.506 0.751
F 0.503 0.201 0.201
F 0.861 0.127 0.388
F 0.486 0.004 0.738
Dy has 8 or 9 F at 2.15–2.54 Å; Au has 2 to 4 F at 1.91–3.41 Å.

The relaxation of S17 on the coarser k-mesh, printed by the script:
step   energy/eV  volume/Å³  force/(eV/Å)  pressure/GPa  cycles
   1  -778.21911    551.231        1.9653        -0.733      10
   2  -778.66635    543.118        0.6718        -0.135      16
   3   -778.7072    541.575        0.1419          0.14      13
   4  -778.69796    540.281        0.2265         0.054      12
   5  -778.71544    541.437        0.0623        -0.038      14
   6  -778.71624    541.353        0.0137        -0.022      13
   7   -778.7079    541.353        0.1074        -0.005       8
   8  -778.71604    541.388        0.0389        -0.016      11

VASP's OSZICAR for S17, on the final 6×4×2 k-mesh:
       N       E                     dE             d eps       ncg     rms          rms(c)
DAV:   1    -0.778744271979E+03   -0.77874E+03   -0.92639E+00 22888   0.183E+01    0.122E+01
DAV:   2    -0.778719496571E+03    0.24775E-01   -0.94884E-01 23312   0.673E+00    0.709E+00
DAV:   3    -0.778717378904E+03    0.21177E-02   -0.18499E-01 25792   0.279E+00    0.332E+00
DAV:   4    -0.778717396115E+03   -0.17211E-04   -0.19389E-02 24744   0.125E+00    0.985E-01
DAV:   5    -0.778716085419E+03    0.13107E-02   -0.10020E-02 23952   0.722E-01    0.288E-01
DAV:   6    -0.778716035504E+03    0.49915E-04   -0.12489E-03 24632   0.234E-01    0.158E-01
DAV:   7    -0.778716033698E+03    0.18060E-05   -0.43813E-05 12456   0.730E-02
   1 F= -.77871603E+03 E0= -.77871603E+03  d E =-.399894E-17

S18, as DFT relaxed it:
P1; a 4.306, b 6.659, c 18.569, α 85.3, β 90.0, γ 90.0
Dy 0.044 0.882 0.212
Dy 0.544 0.481 0.783
Dy 0.420 0.922 0.039
Dy 0.920 0.441 0.956
Dy 0.073 0.962 0.864
Dy 0.573 0.401 0.130
Au 0.538 0.002 0.677
Au 0.038 0.361 0.318
Au 0.067 0.495 0.607
Au 0.580 0.051 0.509
Au 0.080 0.314 0.486
Au 0.069 0.799 0.481
Au 0.567 0.865 0.388
Au 0.569 0.566 0.514
F 0.872 0.278 0.852
F 0.372 0.084 0.143
F 0.868 0.581 0.199
F 0.369 0.782 0.796
F 0.106 0.750 0.968
F 0.107 0.126 0.968
F 0.607 0.237 0.027
F 0.607 0.612 0.027
F 0.079 0.413 0.077
F 0.579 0.950 0.918
F 0.866 0.189 0.199
F 0.366 0.174 0.796
F 0.177 0.018 0.613
F 0.892 0.987 0.740
F 0.055 0.065 0.324
F 0.052 0.654 0.325
F 0.037 0.496 0.725
F 0.373 0.712 0.143
F 0.556 0.298 0.671
F 0.676 0.346 0.381
F 0.406 0.453 0.903
F 0.906 0.910 0.092
F 0.392 0.375 0.254
F 0.873 0.651 0.852
F 0.552 0.709 0.670
F 0.537 0.866 0.270
Dy has 9 F at 2.17–2.50 Å; Au has 1 to 4 F at 1.93–3.29 Å.

The relaxation of S18 on the coarser k-mesh, printed by the script:
step   energy/eV  volume/Å³  force/(eV/Å)  pressure/GPa  cycles
   1  -777.59997    549.195        2.0748        -0.636      32
   2  -777.73245    538.278        2.2084         0.859      15
   3  -778.08597    532.039        1.6088         1.432      17
   4  -778.30308    529.667        1.0822         1.433      12
   5  -778.42351    528.908        0.6935         1.358      11
   6  -778.51255    534.377        0.2774          0.08      14
   7  -778.54948    534.218         0.292        -0.101      14
   8  -778.56099    533.295        0.2065        -0.069      11
   9  -778.58001    532.854        0.1915        -0.002      11
  10  -778.59378    531.787        0.2074         0.101      13
  11  -778.59839    532.024        0.1322         0.008      13
  12  -778.60365    532.045        0.0714        -0.162      12
  13  -778.60466     532.26        0.0525         -0.14      12
  14  -778.60642    531.895        0.0192          -0.1      12
  15   -778.6667    531.895        0.0922         -0.08       8
  16  -778.66882    530.655        0.0222        -0.045      11

VASP's OSZICAR for S18, on the final 6×4×2 k-mesh:
       N       E                     dE             d eps       ncg     rms          rms(c)
DAV:   1    -0.778690354775E+03   -0.77869E+03   -0.92436E+00 22896   0.186E+01    0.129E+01
DAV:   2    -0.778673591479E+03    0.16763E-01   -0.10276E+00 24336   0.730E+00    0.715E+00
DAV:   3    -0.778669605581E+03    0.39859E-02   -0.17473E-01 25480   0.271E+00    0.370E+00
DAV:   4    -0.778670103233E+03   -0.49765E-03   -0.18065E-02 24672   0.136E+00    0.870E-01
DAV:   5    -0.778668876573E+03    0.12267E-02   -0.12152E-02 24400   0.802E-01    0.263E-01
DAV:   6    -0.778668888200E+03   -0.11628E-04   -0.11165E-03 24144   0.200E-01    0.236E-01
DAV:   7    -0.778668854504E+03    0.33697E-04   -0.12780E-04 18448   0.884E-02    0.148E-01
DAV:   8    -0.778668828714E+03    0.25789E-04   -0.59795E-05 14072   0.812E-02    0.584E-02
DAV:   9    -0.778668819194E+03    0.95205E-05   -0.73409E-05 14384   0.610E-02
   1 F= -.77866882E+03 E0= -.77866882E+03  d E =-.306257E-39

S19, as DFT relaxed it:
P21; a 6.659, b 4.309, c 18.561, α 90.0, β 94.6, γ 90.0
Dy 2a 0.799 0.466 0.714
Dy 2a 0.759 0.842 0.542
Dy 2a 0.720 0.494 0.367
Au 2a 0.681 0.959 0.179
Au 2a 0.370 0.505 0.989
Au 2a 0.882 0.494 0.984
Au 2a 0.816 0.991 0.891
F 2a 0.404 0.293 0.354
F 2a 0.100 0.290 0.702
F 2a 0.931 0.528 0.470
F 2a 0.555 0.528 0.470
F 2a 0.268 0.501 0.579
F 2a 0.492 0.288 0.702
F 2a 0.667 0.598 0.116
F 2a 0.694 0.313 0.243
F 2a 0.615 0.477 0.827
F 2a 0.026 0.474 0.827
F 2a 0.186 0.459 0.228
F 2a 0.969 0.794 0.646
F 2a 0.229 0.828 0.406
Dy has 9 F at 2.17–2.50 Å; Au has 1 to 4 F at 1.93–3.30 Å.

The relaxation of S19 on the coarser k-mesh, printed by the script:
step   energy/eV  volume/Å³  force/(eV/Å)  pressure/GPa  cycles
   1  -776.84827    551.583        1.3421        -0.527      21
   2  -776.99899    541.522        1.4421         0.544      16
   3  -777.39552    531.921        1.2853         1.059      15
   4   -777.7516    527.917        0.6244         1.067      13
   5  -777.91118    527.895         0.376          0.57      13
   6  -778.00146    528.783        0.1855         0.173      13
   7  -778.00188    528.783        0.2047         0.136       8
   8   -778.0523    528.189         0.108         0.147      13
   9  -778.07955    528.793        0.1294         -0.02      12
  10  -778.10471    528.826        0.2573        -0.181      13
  11  -778.12734    528.983        0.3847        -0.219      13
  12    -778.173    530.155        0.3752        -0.143      12
  13  -778.23922     530.55        0.3804         -0.35      12
  14  -778.30782    529.867        0.3216        -0.304      12
  15  -778.34224    529.321        0.3668        -0.321      13
  16   -778.3686    527.851        0.2208        -0.126      13
  17  -778.39194    528.225        0.2798        -0.137      11
  18  -778.39377    528.041         0.216         0.189      11
  19    -778.414    528.152        0.1248        -0.017      12
  20  -778.40999    528.142        0.2468        -0.197      14
  21  -778.42669    527.615        0.1034          0.01      12
  22  -778.43325    527.854        0.1637        -0.068      12
  23   -778.4465    527.723        0.1456        -0.096      11
  24  -778.46983    527.255        0.3144         0.031      13
  25  -778.49661    527.037        0.4244         0.121      13
  26   -778.5225    526.754        0.4903         0.466      12
  27  -778.54633    528.796        0.3871         0.172      13
  28  -778.55257    532.037        0.3855        -0.425      12
  29  -778.60698    529.903        0.1935        -0.148      12
  30  -778.62412    528.941        0.2004         0.078      11
  31  -778.64069    528.821        0.2229         0.246      12
  32  -778.65281    529.856        0.0536         0.068      12
  33  -778.65572     530.27        0.0439         0.093      12
  34  -778.65707     530.85         0.024         0.069      14

VASP's OSZICAR for S19, on the final 8×5×2 k-mesh:
       N       E                     dE             d eps       ncg     rms          rms(c)
DAV:   1    -0.778696709708E+03   -0.77870E+03   -0.92502E+00 24723   0.187E+01    0.129E+01
DAV:   2    -0.778674638076E+03    0.22072E-01   -0.10047E+00 25389   0.729E+00    0.711E+00
DAV:   3    -0.778670939291E+03    0.36988E-02   -0.17341E-01 27459   0.272E+00    0.363E+00
DAV:   4    -0.778671244536E+03   -0.30524E-03   -0.18234E-02 26226   0.135E+00    0.875E-01
DAV:   5    -0.778670036841E+03    0.12077E-02   -0.11894E-02 26100   0.799E-01    0.265E-01
DAV:   6    -0.778670039463E+03   -0.26222E-05   -0.11628E-03 26082   0.207E-01    0.216E-01
DAV:   7    -0.778670015806E+03    0.23658E-04   -0.11353E-04 19593   0.854E-02    0.135E-01
DAV:   8    -0.778669992962E+03    0.22843E-04   -0.34195E-05 13284   0.848E-02    0.432E-02
DAV:   9    -0.778669989467E+03    0.34951E-05   -0.96112E-05 17226   0.567E-02
   1 F= -.77866999E+03 E0= -.77866999E+03  d E =-.119603E-06

S20, as DFT relaxed it:
P1; a 4.295, b 6.693, c 18.772, α 86.2, β 85.1, γ 89.4
Dy 0.799 0.902 0.203
Dy 0.454 0.473 0.782
Dy 0.481 0.932 0.032
Dy 0.011 0.448 0.951
Dy 0.888 0.967 0.858
Dy 0.297 0.417 0.124
Au 0.027 0.872 0.665
Au 0.754 0.381 0.311
Au 0.172 0.340 0.609
Au 0.725 0.851 0.466
Au 0.234 0.582 0.482
Au 0.219 0.094 0.497
Au 0.254 0.882 0.377
Au 0.702 0.336 0.520
F 0.115 0.656 0.847
F 0.491 0.729 0.135
F 0.976 0.208 0.191
F 0.614 0.172 0.792
F 0.821 0.133 0.962
F 0.821 0.758 0.961
F 0.300 0.623 0.021
F 0.299 0.247 0.021
F 0.809 0.427 0.070
F 0.366 0.955 0.912
F 0.975 0.600 0.191
F 0.661 0.766 0.786
F 0.885 0.725 0.589
F 0.160 0.015 0.743
F 0.750 0.673 0.317
F 0.740 0.087 0.316
F 0.976 0.431 0.715
F 0.494 0.101 0.135
F 0.377 0.682 0.675
F 0.072 0.360 0.379
F 0.547 0.456 0.899
F 0.977 0.922 0.084
F 0.428 0.399 0.246
F 0.090 0.285 0.848
F 0.696 0.063 0.648
F 0.284 0.892 0.259
Dy has 8 or 9 F at 2.13–2.54 Å; Au has 1 to 4 F at 1.93–3.20 Å.

The relaxation of S20 on the coarser k-mesh, printed by the script:
step   energy/eV  volume/Å³  force/(eV/Å)  pressure/GPa  cycles
   1  -776.99301    569.238        1.9306        -0.192     126
   2  -777.08186    558.163        1.9904         0.757      25
   3  -777.43176    550.232        1.4595         0.772      19
   4  -777.66488    544.157        0.6034         1.106      17
   5  -777.73764    544.978        0.2763         0.173      13
   6  -777.77423    541.041        0.4378         0.323      12
   7  -777.80414    540.629        0.5241         0.332      12
   8  -777.84062    541.187         0.335         0.449      14
   9  -777.80458    549.187           0.5        -0.329      13
  10  -777.87949    542.083        0.2537         0.358      19
  11  -777.89536    545.996        0.2099         0.069      13
  12  -777.91228    545.236        0.0908         0.027      12
  13  -777.91763    543.922        0.1977         0.165      13
  14  -777.92552     543.54        0.0727         0.196      13
  15  -777.93492    544.407        0.1684         0.166      14
  16  -777.94362    544.753        0.1891         0.148      12
  17  -777.95761    544.861        0.2403         0.191      11
  18  -777.97437    545.039         0.301         0.132      12
  19  -777.98714    545.199        0.4071         0.058      12
  20  -778.00411    544.919        0.4417         0.039      12
  21   -778.0197    544.164        0.4867          0.03      12
  22  -778.04973    542.345         0.355         0.213      11
  23  -778.09849    540.646        0.3431         0.183      12
  24  -778.13057    538.238        0.2867         0.088      12
  25  -778.11651    537.789         0.534         0.301      15
  26  -778.14845    537.656        0.3565         0.272      12
  27  -778.13965    538.129         0.299         0.073      11
  28   -778.1594    538.925        0.1546         0.139      12
  29  -778.16217    538.325        0.1718          0.08      13
  30  -778.16485    537.863        0.0873          0.12      12
  31  -778.16815        537        0.1286         0.242      13
  32  -778.17516    535.882        0.2215         0.318      12
  33  -778.16796    534.866        0.2938         0.419      12
  34  -778.18254     536.08        0.1662         0.246      13
  35  -778.18743    536.266         0.096         0.101      12
  36  -778.18927    535.985        0.0613         0.226      12
  37  -778.19085    536.477        0.0376         0.104      13

VASP's OSZICAR for S20, on the final 6×4×2 k-mesh:
       N       E                     dE             d eps       ncg     rms          rms(c)
DAV:   1    -0.778159689966E+03   -0.77816E+03   -0.91775E+00 22920   0.185E+01    0.126E+01
DAV:   2    -0.778142866124E+03    0.16824E-01   -0.10659E+00 24456   0.752E+00    0.727E+00
DAV:   3    -0.778137322778E+03    0.55433E-02   -0.16674E-01 25856   0.294E+00    0.371E+00
DAV:   4    -0.778137971457E+03   -0.64868E-03   -0.21150E-02 25064   0.155E+00    0.902E-01
DAV:   5    -0.778136775130E+03    0.11963E-02   -0.14471E-02 24232   0.921E-01    0.278E-01
DAV:   6    -0.778136761711E+03    0.13418E-04   -0.15086E-03 24512   0.238E-01    0.247E-01
DAV:   7    -0.778136738966E+03    0.22745E-04   -0.17196E-04 22248   0.948E-02    0.127E-01
DAV:   8    -0.778136710891E+03    0.28075E-04   -0.13257E-05 10656   0.941E-02    0.428E-02
DAV:   9    -0.778136702696E+03    0.81949E-05   -0.79681E-05 15824   0.672E-02
   1 F= -.77813670E+03 E0= -.77813670E+03  d E =-.598582E-07

S21, as DFT relaxed it:
P1; a 4.333, b 6.682, c 18.643, α 81.1, β 84.4, γ 90.0
Dy 0.842 0.153 0.716
Dy 0.524 0.841 0.285
Dy 0.536 0.229 0.543
Dy 0.071 0.765 0.458
Dy 0.960 0.305 0.367
Dy 0.347 0.689 0.634
Au 0.575 0.384 0.179
Au 0.803 0.611 0.821
Au 0.078 0.880 0.108
Au 0.610 0.499 0.996
Au 0.112 0.253 0.017
Au 0.121 0.748 0.982
Au 0.260 0.117 0.894
Au 0.624 0.995 0.007
F 0.166 0.997 0.354
F 0.542 0.998 0.647
F 0.025 0.462 0.702
F 0.697 0.533 0.298
F 0.879 0.448 0.470
F 0.879 0.072 0.470
F 0.354 0.922 0.530
F 0.354 0.546 0.530
F 0.861 0.713 0.580
F 0.429 0.282 0.421
F 0.025 0.857 0.703
F 0.695 0.138 0.298
F 0.971 0.416 0.118
F 0.194 0.354 0.243
F 0.782 0.901 0.830
F 0.787 0.312 0.828
F 0.054 0.867 0.226
F 0.543 0.370 0.647
F 0.567 0.094 0.171
F 0.146 0.582 0.882
F 0.610 0.788 0.405
F 0.030 0.206 0.595
F 0.475 0.637 0.757
F 0.168 0.624 0.354
F 0.556 0.682 0.172
F 0.323 0.129 0.776
Dy has 9 F at 2.18–2.49 Å; Au has 0 to 4 F at 1.93–3.39 Å.

The relaxation of S21 on the coarser k-mesh, printed by the script:
step   energy/eV  volume/Å³  force/(eV/Å)  pressure/GPa  cycles
   1  -777.97594    537.911        2.0423         -0.65       8
   2  -778.42131    532.306        0.6517        -0.196      15
   3  -778.46802    530.196        0.1568         0.196      14
   4  -778.48152      530.5        0.0794         0.036      13
   5  -778.48393    530.723        0.0372        -0.016      13
   6  -778.54658    530.723        0.1295         0.032       8
   7  -778.55826    530.498        0.0396        -0.016      12

VASP's OSZICAR for S21, on the final 8×5×2 k-mesh:
       N       E                     dE             d eps       ncg     rms          rms(c)
DAV:   1    -0.778583207366E+03   -0.77858E+03   -0.93074E+00 34448   0.188E+01    0.122E+01
DAV:   2    -0.778568156683E+03    0.15051E-01   -0.94343E-01 34872   0.636E+00    0.760E+00
DAV:   3    -0.778569967160E+03   -0.18105E-02   -0.23126E-01 38328   0.294E+00    0.270E+00
DAV:   4    -0.778566551625E+03    0.34155E-02   -0.28881E-02 35096   0.117E+00    0.117E+00
DAV:   5    -0.778564682387E+03    0.18692E-02   -0.13841E-02 36872   0.799E-01    0.220E-01
DAV:   6    -0.778564681923E+03    0.46443E-06   -0.12722E-03 29960   0.340E-01    0.188E-01
DAV:   7    -0.778564700403E+03   -0.18481E-04   -0.23235E-04 32720   0.780E-02    0.994E-02
DAV:   8    -0.778564688399E+03    0.12004E-04   -0.60411E-06 15200   0.889E-02    0.241E-02
DAV:   9    -0.778564686681E+03    0.17176E-05   -0.32317E-05 17680   0.458E-02
   1 F= -.77856469E+03 E0= -.77855826E+03  d E =-.128631E-01

S22, as DFT relaxed it:
P-1; a 4.281, b 6.668, c 18.650, α 85.2, β 90.0, γ 89.7
Dy 2i 0.228 0.199 0.215
Dy 2i 0.588 0.240 0.043
Dy 2i 0.233 0.282 0.868
Au 2i 0.776 0.322 0.679
Au 2i 0.260 0.811 0.609
Au 2i 0.743 0.367 0.512
Au 2i 0.247 0.116 0.483
F 2i 0.444 0.971 0.854
F 2i 0.054 0.898 0.202
F 2i 0.555 0.402 0.146
F 2i 0.949 0.494 0.798
F 2i 0.253 0.442 0.972
F 2i 0.253 0.073 0.972
F 2i 0.257 0.731 0.079
F 2i 0.579 0.692 0.257
F 2i 0.137 0.338 0.616
F 2i 0.237 0.970 0.328
F 2i 0.239 0.382 0.326
F 2i 0.277 0.816 0.728
F 2i 0.920 0.773 0.904
Dy has 9 F at 2.18–2.50 Å; Au has 1 to 4 F at 1.93–3.29 Å.

The relaxation of S22 on the coarser k-mesh, printed by the script:
step   energy/eV  volume/Å³  force/(eV/Å)  pressure/GPa  cycles
   1  -777.70918    540.956        2.1462        -0.582      10
   2  -778.05545    537.544        1.5788        -0.577      13
   3   -778.2995    532.752        0.6809        -0.203      13
   4  -778.34821    531.148        0.2291         0.218      11
   5  -778.36839      530.2        0.0663         0.138      12
   6   -778.3739     531.12        0.0901        -0.028      13
   7    -778.377    531.405        0.0239        -0.008      12
   8  -778.43924    531.405        0.0813        -0.005       8
   9  -778.44171     530.53        0.0363         -0.02      12

VASP's OSZICAR for S22, on the final 6×4×2 k-mesh:
       N       E                     dE             d eps       ncg     rms          rms(c)
DAV:   1    -0.778466458738E+03   -0.77847E+03   -0.92712E+00 23064   0.186E+01    0.129E+01
DAV:   2    -0.778446454922E+03    0.20004E-01   -0.10023E+00 24368   0.721E+00    0.715E+00
DAV:   3    -0.778442560647E+03    0.38943E-02   -0.17433E-01 25608   0.268E+00    0.366E+00
DAV:   4    -0.778442952562E+03   -0.39191E-03   -0.17943E-02 24392   0.135E+00    0.867E-01
DAV:   5    -0.778441755536E+03    0.11970E-02   -0.11921E-02 24568   0.795E-01    0.267E-01
DAV:   6    -0.778441772693E+03   -0.17156E-04   -0.10879E-03 23968   0.198E-01    0.234E-01
DAV:   7    -0.778441740242E+03    0.32450E-04   -0.14788E-04 19840   0.941E-02    0.144E-01
DAV:   8    -0.778441717953E+03    0.22289E-04   -0.51678E-05 13488   0.810E-02    0.569E-02
DAV:   9    -0.778441708139E+03    0.98136E-05   -0.59877E-05 14312   0.617E-02
   1 F= -.77844171E+03 E0= -.77844171E+03  d E =-.388041E-31

DyAu2F9, as DFT relaxed it:
P21/c; a 10.317, b 7.848, c 7.990, α 90.0, β 99.2, γ 90.0
Dy 4e 0.791 0.257 0.801
Au 4e 0.143 0.263 0.691
Au 2b 0.500 0.500 0.500
Au 2d 0.500 0.000 0.500
F 4e 0.016 0.292 0.846
F 4e 0.858 0.320 0.066
F 4e 0.124 0.500 0.620
F 4e 0.268 0.265 0.041
F 4e 0.614 0.413 0.850
F 4e 0.156 0.026 0.756
F 4e 0.337 0.868 0.966
F 4e 0.571 0.820 0.151
F 4e 0.366 0.551 0.807
Dy has 8 F at 2.18–2.47 Å; Au has 4 F at 1.90–1.96 Å.

The relaxation of DyAu2F9 on the coarser k-mesh, printed by the script:
step   energy/eV  volume/Å³  force/(eV/Å)  pressure/GPa  cycles
   1  -733.77967    651.565        0.4616         0.949       9
   2  -733.82735    638.617        0.4643         1.622      12
   3  -733.94252    638.343        0.0517        -0.075      13
   4  -733.93666    638.545        0.0467          0.05      12
   5  -733.94791    638.566        0.0142         0.028      12

VASP's OSZICAR for DyAu2F9, on the final 3×3×3 k-mesh:
       N       E                     dE             d eps       ncg     rms          rms(c)
DAV:   1    -0.733920072476E+03   -0.73392E+03   -0.98515E+00  8783   0.221E+01    0.178E+01
DAV:   2    -0.733941246382E+03   -0.21174E-01   -0.87047E-01 10200   0.637E+00    0.838E+00
DAV:   3    -0.733950346422E+03   -0.91000E-02   -0.10287E-01 10303   0.204E+00    0.328E+00
DAV:   4    -0.733950826999E+03   -0.48058E-03   -0.77047E-03 10440   0.768E-01    0.666E-01
DAV:   5    -0.733950741575E+03    0.85425E-04   -0.24774E-03 10088   0.385E-01    0.135E-01
DAV:   6    -0.733950736017E+03    0.55574E-05   -0.26912E-04  7664   0.142E-01    0.874E-02
DAV:   7    -0.733950733408E+03    0.26089E-05   -0.45820E-05  5448   0.480E-02
   1 F= -.73395073E+03 E0= -.73395073E+03  d E =-.814343E-27

AuF2, as DFT relaxed it:
P41212; a 4.560, b 4.560, c 16.679, α 90.0, β 90.0, γ 90.0
Au 8b 0.533 0.321 0.063
F 8b 0.278 0.987 0.056
F 8b 0.803 0.659 0.075
Au has 3 F at 1.92–2.15 Å; Au–Au contacts of 2.51 Å.

The relaxation of AuF2 on the coarser k-mesh, printed by the script:
step   energy/eV  volume/Å³  force/(eV/Å)  pressure/GPa  cycles
   1  -465.01432    347.508         0.465         2.673       9
   2  -464.99228      340.6        0.4785         3.825      14
   3  -465.12246    346.055        0.0396         0.273      16
   4  -465.12376    346.764        0.0061        -0.019      12

VASP's OSZICAR for AuF2, on the final 5×5×2 k-mesh:
       N       E                     dE             d eps       ncg     rms          rms(c)
DAV:   1    -0.465135909919E+03   -0.46514E+03   -0.58427E+00  6794   0.226E+01    0.152E+01
DAV:   2    -0.465120767381E+03    0.15143E-01   -0.34338E-01  7504   0.638E+00    0.824E+00
DAV:   3    -0.465125873456E+03   -0.51061E-02   -0.41822E-02  7562   0.199E+00    0.192E+00
DAV:   4    -0.465126529130E+03   -0.65567E-03   -0.36143E-03  7712   0.575E-01    0.208E-01
DAV:   5    -0.465126459651E+03    0.69480E-04   -0.87465E-04  7478   0.300E-01    0.990E-02
DAV:   6    -0.465126508907E+03   -0.49256E-04   -0.14845E-04  6208   0.128E-01    0.692E-02
DAV:   7    -0.465126508178E+03    0.72819E-06   -0.15397E-05  2648   0.678E-02
   1 F= -.46512651E+03 E0= -.46512651E+03  d E =-.933191E-30
